# A search for the first reaction for F1-1: Sr3Y13Al4

Its self-consistent runs, the preliminary ones and those for corrections included. Energies and band edges depend on the cutoff and k-points, and different programs and functionals share no zero
| Program | Functional | Cutoff (eV) | Cell | Å³/atom | k-points | Energy (eV) | Pressure (GPa) | Largest force (eV/Å) |
| --- | --- | --- | --- | --- | --- | --- | --- | --- |
| VASP | r2scan+rvv10 (spin) | 500 | Y8Al4 | 26.676 | 8 | −191.36931 |  | 0.1044 |
| VASP | r2scan+rvv10 (spin) | 600 | Y8Al4 | 26.540 | 12 | −191.39162 | 0.021 | 0.0044 |
| VASP | r2scan+rvv10 (spin) | 600 | Y8Al4 | 26.539 | 12 | −191.39160 | 0.024 | 0.0054 |
| VASP | r2scan+rvv10 (spin) | 500 | Y8Al4 | 26.540 | 24 | −191.37496 |  | 0.0100 |
| VASP | r2scan+rvv10 | 500 | Y8Al4 | 26.540 | 24 | −191.37496 |  | 0.0094 |
| VASP | r2scan+rvv10 | 600 | Y8Al4 | 26.540 | 36 | −191.38291 | −0.038 | 0.0155 |
| VASP | r2scan+rvv10 (spin) | 500 | Y2O2 | 16.512 | 15 | −63.84148 |  | 0.0000 |
| VASP | r2scan+rvv10 (spin) | 600 | Y2O2 | 16.412 | 18 | −63.86208 | −0.064 | 0.0000 |
| VASP | r2scan+rvv10 | 500 | Y2O2 | 16.412 | 32 | −63.78891 |  | 0.0000 |
| VASP | r2scan+rvv10 (spin) | 500 | Y2O2 | 16.412 | 32 | −63.84837 |  | 0.0000 |
| VASP | r2scan+rvv10 (spin) | 600 | Y2O2 | 16.412 | 144 | −63.85577 | −0.010 | 0.0000 |
| VASP | r2scan+rvv10 (spin) | 500 | Y7O12 | 14.231 | 6 | −275.82310 |  | 0.2011 |
| VASP | r2scan+rvv10 (spin) | 600 | Y7O12 | 14.074 | 12 | −275.92911 | −0.005 | 0.0242 |
| VASP | r2scan+rvv10 | 500 | Y7O12 | 14.074 | 12 | −275.10856 |  | 0.5172 |
| VASP | r2scan+rvv10 (spin) | 500 | Y7O12 | 14.074 | 12 | −275.93654 |  | 0.0195 |
| VASP | r2scan+rvv10 (spin) | 500 | Y7O12 | 14.074 | 12 | −275.10895 |  | 0.4990 |
| VASP | r2scan+rvv10 (spin) | 500 | Y7O12 | 14.074 | 28 | −275.10218 |  | 0.5048 |
| VASP | r2scan+rvv10 (spin) | 500 | Y14O24 | 14.074 | 6 | −551.80800 |  | 0.1266 |
| VASP | r2scan+rvv10 (spin) | 500 | Y7O12 | 14.074 | 28 | −275.89821 |  | 0.0898 |
| VASP | r2scan+rvv10 (spin) | 500 | Y14O24 | 14.074 | 6 | −550.22433 |  | 0.5001 |
| VASP | r2scan+rvv10 (spin) | 600 | Y7O12 | 14.074 | 32 | −275.93014 | 0.024 | 0.0356 |
| VASP | r2scan+rvv10 (spin) | 500 | Y16O24 | 14.932 | 3 | −616.49369 |  | 0.0348 |
| VASP | r2scan+rvv10 | 600 | Y16O24 | 14.838 | 3 | −616.45415 | 0.051 | 0.0032 |
| VASP | r2scan+rvv10 | 600 | Y16O24 | 14.838 | 7 | −616.45498 | 0.046 | 0.0033 |
| VASP | r2scan+rvv10 (spin) | 500 | Y6O9 | 13.780 | 9 | −230.82150 |  | 0.0694 |
| VASP | r2scan+rvv10 | 600 | Y6O9 | 13.652 | 9 | −230.82237 | 0.085 | 0.0132 |
| VASP | r2scan+rvv10 | 600 | Y6O9 | 13.652 | 35 | −230.82278 | 0.070 | 0.0138 |
| VASP | r2scan+rvv10 (spin) | 500 | Y12O18 | 14.054 | 6 | −461.35287 |  | 0.0833 |
| VASP | r2scan+rvv10 | 600 | Y12O18 | 13.875 | 5 | −461.36411 | 0.119 | 0.0256 |
| VASP | r2scan+rvv10 | 600 | Y12O18 | 13.875 | 21 | −461.36540 | 0.104 | 0.0250 |
| VASP | r2scan+rvv10 (spin) | 500 | Y3Al1O1 | 21.145 | 8 | −80.18991 |  | 0.0000 |
| VASP | r2scan+rvv10 | 600 | Y3Al1O1 | 20.834 | 10 | −80.18253 | 0.101 | 0.0000 |
| VASP | r2scan+rvv10 (spin) | 500 | Y3Al1O1 | 20.834 | 19 | −80.20172 |  | 0.0000 |
| VASP | r2scan+rvv10 | 500 | Y3Al1O1 | 20.834 | 19 | −80.19329 |  | 0.0000 |
| VASP | r2scan+rvv10 (spin) | 600 | Y3Al1O1 | 20.834 | 28 | −80.21370 | 0.161 | 0.0000 |
| VASP | r2scan+rvv10 (spin) | 600 | Y3Al1O1 | 20.834 | 28 | −80.21370 | 0.159 | 0.0000 |
